# HSE06 under pressure for F1: SrCoCu3O4

Its self-consistent runs, the preliminary ones and those for corrections included. Energies and band edges depend on the cutoff and k-points, and different programs and functionals share no zero. A gap that is reported also takes in k-points off these meshes
| Program | Functional | Cutoff (eV) | Cell | Å³/atom | k-points | Energy (eV) | Band edges on its mesh (eV) | Pressure (GPa) | Largest force (eV/Å) |
| --- | --- | --- | --- | --- | --- | --- | --- | --- | --- |
| Our DFT code | r2scan+rvv10 (spin) | 500 | Sr2Cu6Co2O8 | 13.492 | 57 | −61697.29322 | 9.8193 10.4106 | −0.026 | 0.0010 |
| Our DFT code | r2scan+rvv10 (spin) | 500 | Sr2Cu6Co2O8 | 13.628 | 57 | −61697.28007 | 9.6704 10.2628 | −1.132 | 0.0015 |
| Our DFT code | r2scan+rvv10 (spin) | 500 | Sr2Cu6Co2O8 | 13.628 | 57 | −61697.28456 | 9.6675 10.2796 | −0.889 | 0.0005 |
| Our DFT code | r2scan+rvv10 (spin) | 500 | Sr2Cu6Co2O8 | 13.628 | 57 | −61697.28159 | 9.6690 10.2573 | −1.070 | 0.0017 |
| Our DFT code | r2scan+rvv10 (spin) | 500 | Sr2Cu6Co2O8 | 13.492 | 57 | −61697.28985 | 9.8372 10.4197 | −0.050 | 0.0002 |
| Our DFT code | r2scan+rvv10 (spin) | 500 | Sr2Cu6Co2O8 | 13.225 | 57 | −61697.26446 | 10.1276 10.6907 | 1.980 | 0.0018 |
| Our DFT code | r2scan+rvv10 (spin) | 500 | Sr2Cu6Co2O8 | 13.765 | 57 | −61697.26357 | 9.5188 10.1350 | −1.870 | 0.0016 |
| Our DFT code | hse06 (spin) | 500 | Sr2Cu6Co2O8 | 13.492 | 12 | −61627.01854 | 8.8604 11.2647 |  |  |
| Our DFT code | r2scan+rvv10 (spin) | 500 | Sr2Cu6Co2O8 | 13.225 | 57 | −61697.26446 | 10.1277 10.6906 |  |  |
| Our DFT code | r2scan+rvv10 (spin) | 500 | Sr2Cu6Co2O8 | 13.492 | 57 | −61697.29322 | 9.8195 10.4106 |  |  |
| Our DFT code | r2scan+rvv10 (spin) | 500 | Sr2Cu6Co2O8 | 13.765 | 57 | −61697.26357 | 9.5189 10.1349 |  |  |
| Our DFT code | hse06 (spin) | 500 | Sr2Cu6Co2O8 | 13.225 | 12 | −61626.90348 | 9.1579 11.5485 |  |  |
| Our DFT code | hse06 (spin) | 500 | Sr2Cu6Co2O8 | 13.492 | 12 | −61627.01499 | 8.8646 11.2697 |  |  |
| Our DFT code | hse06 (spin) | 500 | Sr2Cu6Co2O8 | 13.765 | 12 | −61627.06715 | 8.5801 10.9949 |  |  |
